# Thermal conductivity of the lattice: TlAgAs3AuO9, polymorph S49

The nominal charges in TlAgAs3AuO9 are Tl +1, Ag +1, As +5, Au +1 and O -2.

Thermal conductivity of the lattice of polymorph S49, from three-phonon and isotope scattering in the learned potential (phono3py, relaxation times, with the terms between branches)
| T (K) | Mean over directions (W/(m K)) | Share from coherence between branches |
| --- | --- | --- |
| 100 | 3.78 | 5% |
| 200 | 3.07 | 14% |
| 300 | 2.49 | 24% |
| 600 | 1.77 | 44% |
| 900 | 1.49 | 55% |

At 300 K, in W/(m K)
| Mean | Error bar | Along a | Along b | Along c | Mean with 30 nm grains |
| --- | --- | --- | --- | --- | --- |
| 2.5 | ±0.8 | 3.60 | 3.34 | 0.872 | 2.11 |

Sources of the error bar of S49, added in quadrature
| Source | Arithmetic | Change (W/(m K)) |
| --- | --- | --- |
| Mesh, carried on to an endless one | (2.490 − 2.117)/(∛(72/24) − 1) | 0.843 |
| Range of the constants | 2.044 − 2.117 | −0.073 |

Diffusivity κ/C and effusivity √(κC) of S49, from the mean conductivity and the harmonic heat capacity
| T (K) | κ (W/(m K)) | C (MJ/(m³ K)) | Diffusivity (mm²/s) | Effusivity (W √s/(m² K)) |
| --- | --- | --- | --- | --- |
| 100 | 3.78 | 0.985 | 3.84 | 1930 |
| 300 | 2.49 | 2.24 | 1.11 | 2360 |
| 600 | 1.77 | 2.84 | 0.625 | 2250 |

The modes of S49 at 300 K, with medians weighted by the heat carried as particles
| Median frequency (THz) | Speed (km/s) | Lifetime (ps) | Mean free path (nm) |
| --- | --- | --- | --- |
| 6.7 | 2.27 | 2.6 | 6.1 |

Anharmonicity of S49
| T (K) | Width ÷ frequency, capped at 100%, mean by heat capacity | Heat capacity in overdamped modes | Anharmonic share of the rms force |
| --- | --- | --- | --- |
| 100 | 0.6% | 0.0% | 16% |
| 300 | 1.5% | 0.0% | 19% |
| 600 | 2.9% | 0.0% | 26% |

Limits and warnings
The bar is the mean's alone, and covers the mesh and the range of the third-order constants, but those constants weren't tested against DFT for S49. It doesn't cover the harmonic supercell's size, four-phonon scattering, the shift of frequencies with temperature or defects, which may matter more. The values along a, b and c understate the anisotropy: on the same mesh the principal values of S49 at 300 K are 0.534, 3.34 and 3.60 W/(m K).
In S49 a coarser mesh changes the value at 300 K by −15%, so it isn't converged to better than that.
With the force constants interpolated between the supercell's own wave vectors, S49 has imaginary modes down to 0.33i THz, which are left out of any sum that meets them. At q = (0, 0, 1/5) in the conventional cell's reciprocal axes, interpolation gives 0.33i THz, and a supercell that holds that wave vector gives 0.14 THz. So that mode is an artefact of the interpolation. False softness tends to overstate the atoms' thermal motion, and makes other values that hang on the lowest modes less sure.
For Ag in S49 43% of the rms force isn't harmonic at 300 K, so that element's motion is rough from there.
No separate long-range electric term is added to the phonons, so the splitting of longitudinal from transverse optical modes is missing at Γ and rough near it.
The values are for a perfect crystal, and assume that the phase survives at each temperature.

Wall time and hardware
The test of anharmonicity, the third-order constants and phono3py's three runs, in the learned potential, for S49 (60 atoms in the cell): 1,222 s on one H100 and 20 CPU cores, both shared with up to five other calculations.


